# Phonons of SrMoO4 in DFT: Sr2Eu2MnMo12Pb7O36

Calculated with VASP (r²SCAN+rVV10) and phonopy.

## The displacements

| Run | Atom | Displacement (Å) | Energy above the undisplaced cell (meV) | Restoring force over displacement (eV/Å²) | Electronic steps |
| --- | --- | --- | --- | --- | --- |
| 1 | O 1 | −0.0156 −0.0052 0.0115 | 3.11 | 11.110 | 8 |
| 2 | O 1 | 0.0052 −0.0156 −0.0115 | 7.27 | 33.670 | 8 |
| 3 | O 1 | 0.0156 0.0052 0.0115 | 2.38 | 7.396 | 8 |
| 4 | Sr 41 | −0.0156 −0.0052 0.0115 | 2.18 | 7.050 | 8 |
| 5 | Mo 51 | −0.0156 −0.0052 0.0115 | 12.13 | 56.168 | 8 |
| 6 | O 1 | 0.0156 0.0052 −0.0115 | 2.87 | 11.114 | 8 |
| 7 | O 1 | −0.0052 0.0156 0.0115 | 8.38 | 36.915 | 8 |
| 8 | O 1 | −0.0156 −0.0052 −0.0115 | 2.16 | 7.600 | 9 |
| 9 | Sr 41 | 0.0156 0.0052 −0.0115 | 2.19 | 7.096 | 8 |
| 10 | Mo 51 | 0.0156 0.0052 −0.0115 | 12.65 | 60.062 | 8 |

## The run that the report quotes

```
DAV:   2    -0.861378268909E+03   -0.50208E-02   -0.44086E-01   912   0.336E+00    0.148E+01
DAV:   3    -0.861385227894E+03   -0.69590E-02   -0.81743E-02   896   0.156E+00    0.945E-01
DAV:   4    -0.861376705605E+03    0.85223E-02   -0.21222E-02   968   0.909E-01    0.551E-01
DAV:   5    -0.861377133173E+03   -0.42757E-03   -0.33762E-03   944   0.279E-01    0.378E-01
DAV:   6    -0.861377205571E+03   -0.72398E-04   -0.39548E-04   904   0.829E-02    0.775E-02
DAV:   7    -0.861377207598E+03   -0.20261E-05   -0.72846E-05   968   0.552E-02    0.357E-02
DAV:   8    -0.861377208528E+03   -0.93043E-06   -0.12569E-05   752   0.191E-02
   1 F= -.86137721E+03 E0= -.86137721E+03  d E =-.443941E-28
```

```
  FREE ENERGIE OF THE ION-ELECTRON SYSTEM (eV)
  ---------------------------------------------------
  free  energy   TOTEN  =      -861.37720853 eV

  energy  without entropy=     -861.37720853  energy(sigma->0) =     -861.37720853
 POSITION                                       TOTAL-FORCE (eV/Angst)
 -----------------------------------------------------------------------------------
      6.14329     -1.27299      4.97089        -0.025954     -0.008646      0.028089
     -1.93773     -9.35401     -0.97815         0.002857     -0.015722     -0.015415
      0.75594     -1.27299      4.97089         0.007432     -0.019791      0.001621
      0.75594     -6.66034      4.97089        -0.000919     -0.001537     -0.004627
      3.44962     -3.96667     -0.97815         0.006642     -0.011829     -0.009549
      0.75594     -3.96667     -1.99637         0.030252      0.085304     -0.101036
     -1.93773     -1.27299      3.95266         0.006549     -0.013533      0.014291
      3.44962     -1.27299      3.95266        -0.002512     -0.015793      0.013078
      3.44962     -6.66034      3.95266         0.007688     -0.010856      0.006959
     -1.93773     -6.66034      3.95266         0.001150     -0.008490      0.009153
      1.27299     -4.63140      6.92718         0.033657      0.034618      0.031223
     -1.42068     -1.93773      0.97815         0.015528      0.006196      0.021929
      3.96667     -1.93773      0.97815         0.006191      0.000735      0.006415
      3.96667     -7.32507      0.97815         0.015437     -0.010206      0.021531
     -1.42068     -7.32507      0.97815         0.011119      0.004040      0.009858
      6.80802     -3.44962      0.97815        -0.005405     -0.005576      0.001253
      4.11435     -0.75594      6.92718        -0.039385     -0.018348      0.027889
      1.42068     -3.44962      0.97815        -0.008125     -0.002637      0.010852
     -1.27299     -0.75594      6.92718         0.009448     -0.006311      0.009835
     -3.96667     -8.83696      0.97815        -0.012202     -0.001215      0.010506
      1.27299     -1.93773      7.94540         0.506067      0.277946     -0.388044
      1.27299     -7.32507     -3.95266         0.012644      0.006879     -0.009274
     -4.11435     -1.93773      7.94540         0.005356      0.002552     -0.011004
      3.96667     -4.63140      1.99637         0.010667      0.000352     -0.011349
     -1.42068     -4.63140      1.99637         0.008958     -0.000612     -0.003622
     -0.75594     -1.42068      9.90169         0.173976     -0.148863     -0.180132
     -0.75594     -6.80802     -1.99637        -0.000760      0.006797      0.010015
      4.63140     -6.80802     -1.99637        -0.008497      0.015151      0.014463
      1.93773     -4.11435      3.95266        -0.004548      0.016312      0.015316
     -3.44962     -4.11435      3.95266        -0.007311      0.013707      0.009536
      4.63140      1.27299      4.97089        -0.014792      0.018784     -0.011221
      4.63140     -4.11435      4.97089        -0.008311      0.012496     -0.008010
      1.93773     -6.80802     -0.97815         0.001774      0.004164     -0.004714
     -0.75594     -4.11435      4.97089         0.000045      0.007810     -0.012884
     -6.14329     -4.11435      4.97089        -0.001858      0.019203     -0.031308
     -1.27299     -3.44962      7.94540         0.183706      0.096918      0.036519
      6.80802     -6.14329      1.99637        -0.018056     -0.005979     -0.008436
      1.42068     -0.75594      1.99637        -0.013721     -0.005480     -0.010347
      1.42068     -6.14329      1.99637        -0.010223     -0.004223     -0.011585
     -3.96667     -6.14329      1.99637        -0.028970     -0.004970     -0.015597
      5.38735     -2.69367      2.97452         0.019089      0.025076      0.003144
      2.69367     -0.00000      8.92355         0.028271      0.035217      0.013801
     -0.00000     -2.69367      2.97452        -0.002437      0.000625     -0.007435
     -0.00000     -8.08102      2.97452         0.012260     -0.019923      0.010541
      2.69367     -5.38735     -2.97452         0.002587     -0.011293      0.005972
      0.00000      0.00000      0.00000        -0.007968     -0.014791     -0.011881
      0.00000     -5.38735      0.00000        -0.007663      0.013115     -0.010598
      5.38735     -5.38735      0.00000         0.005401     -0.000154     -0.002465
      2.69367     -2.69367      5.94903         0.033180     -0.006219     -0.036886
     -2.69367     -2.69367      5.94903         0.004702     -0.005712      0.013834
      0.01556     -2.68849      8.91209        -0.957508     -0.334601      0.645778
     -0.00000     -8.08102     -2.97452        -0.001328      0.002966     -0.002292
      2.69367     -0.00000      2.97452         0.012841      0.001994     -0.003366
      2.69367     -5.38735      2.97452         0.001177      0.000480      0.000240
     -2.69367     -5.38735      2.97452         0.015122      0.004409      0.001252
      5.38735     -0.00000      5.94903         0.048239     -0.013547     -0.050206
     -2.69367     -8.08102      0.00000         0.000668      0.000091      0.000918
     -0.00000     -0.00000      5.94903        -0.025339      0.034223     -0.034262
      0.00000     -5.38735      5.94903        -0.029857     -0.011403     -0.007347
      2.69367     -2.69367     -0.00000         0.002968     -0.009901      0.009084
 -----------------------------------------------------------------------------------
    total drift:                               -0.000238      0.000125     -0.000227
```

## Frequencies at the wave vectors that the supercell holds, in THz

(−0.400, −0.200, 0.400): 2.59 2.73 2.89 2.98 3.46 3.50 3.55 3.75 4.49 4.61 4.74 4.87 5.67 5.69 5.98 6.20 6.58 7.09 9.00 9.62 10.20 10.21 10.74 10.95 11.54 11.71 11.79 12.15 23.76 23.96 24.44 24.58 25.79 26.73 27.08 27.13

Further known sources of error: the electrons' incomplete convergence.
